# More states and competing phases in DFT: Mg5Sn4O2F14

DFT here is VASP in r²SCAN+rVV10.

S2, as DFT relaxed it:
P1; a 5.418, b 9.812, c 13.022, α 90.3, β 94.8, γ 90.1
Mg 0.498 0.365 0.447
Mg 0.004 0.146 0.449
Mg 0.019 0.865 0.558
Mg 0.516 0.647 0.557
Mg 0.008 0.510 0.497
Mg 0.511 0.004 0.501
Mg 0.262 0.640 0.762
Mg 0.762 0.873 0.762
Mg 0.745 0.354 0.243
Mg 0.240 0.131 0.240
Sn 0.281 0.607 0.197
Sn 0.735 0.854 0.238
Sn 0.759 0.359 0.772
Sn 0.258 0.156 0.773
Sn 0.242 0.373 0.996
Sn 0.743 0.136 0.997
Sn 0.265 0.876 0.010
Sn 0.760 0.639 0.004
O 0.408 0.214 0.919
O 0.910 0.298 0.918
O 0.590 0.790 0.089
O 0.089 0.716 0.082
F 0.845 0.697 0.509
F 0.293 0.062 0.384
F 0.224 0.562 0.618
F 0.350 0.817 0.512
F 0.788 0.444 0.381
F 0.670 0.196 0.494
F 0.565 0.717 0.700
F 0.064 0.796 0.700
F 0.339 0.725 0.894
F 0.837 0.794 0.896
F 0.141 0.232 0.114
F 0.527 0.041 0.198
F 0.968 0.031 0.812
F 0.196 0.047 0.568
F 0.946 0.210 0.306
F 0.436 0.296 0.302
F 0.833 0.967 0.440
F 0.330 0.546 0.436
F 0.729 0.952 0.621
F 0.169 0.317 0.494
F 0.123 0.737 0.295
F 0.641 0.291 0.107
F 0.693 0.467 0.565
F 0.463 0.481 0.811
F 0.933 0.500 0.194
F 0.020 0.980 0.193
F 0.971 0.535 0.795
F 0.472 0.981 0.794
Mg has 5 or 6 F at 1.90–2.09 Å; Sn has 3 O/F at 2.04–2.20 Å.

The relaxation of S2 on the coarser k-mesh, printed by the script:
step   energy/eV  volume/Å³  force/(eV/Å)  pressure/GPa  cycles
   1  -490.58405    696.594        0.4808         0.293      11
   2  -490.58238    682.749        0.4808         1.257      12
   3  -490.63096    690.164        0.0635        -0.011      14
   4  -490.63103    689.263        0.0498         0.009      15
   5  -490.63376    689.856        0.0138         0.061      13

VASP's OSZICAR for S2, on the final 4×3×2 k-mesh:
       N       E                     dE             d eps       ncg     rms          rms(c)
DAV:   1    -0.490689635926E+03   -0.49069E+03   -0.77032E+00 12675   0.286E+01    0.306E+00
DAV:   2    -0.490603651979E+03    0.85984E-01   -0.81704E-01 13380   0.108E+01    0.140E+00
DAV:   3    -0.490628963404E+03   -0.25311E-01   -0.26345E-01 13320   0.352E+00    0.111E+00
DAV:   4    -0.490634833690E+03   -0.58703E-02   -0.22710E-02 13440   0.100E+00    0.875E-01
DAV:   5    -0.490638851815E+03   -0.40181E-02   -0.27382E-02 12660   0.115E+00    0.222E-01
DAV:   6    -0.490638691626E+03    0.16019E-03   -0.38545E-03 13290   0.870E-01    0.595E-02
DAV:   7    -0.490638555816E+03    0.13581E-03   -0.78955E-04 13005   0.135E-01    0.445E-02
DAV:   8    -0.490638455391E+03    0.10043E-03   -0.10506E-04  8310   0.128E-01    0.212E-02
DAV:   9    -0.490638205503E+03    0.24989E-03   -0.12649E-04  8595   0.792E-02    0.530E-03
DAV:  10    -0.490638156503E+03    0.49000E-04   -0.21815E-05  5955   0.490E-02    0.592E-03
DAV:  11    -0.490638181855E+03   -0.25352E-04   -0.89420E-06  5250   0.364E-02    0.261E-03
DAV:  12    -0.490638175893E+03    0.59623E-05   -0.66732E-06  5250   0.390E-02
   1 F= -.49063818E+03 E0= -.49063818E+03  d E =-.230141E-23

S3, as DFT relaxed it:
P1; a 5.434, b 9.751, c 12.891, α 90.2, β 92.2, γ 90.5
Mg 0.337 0.634 0.446
Mg 0.835 0.852 0.447
Mg 0.848 0.136 0.557
Mg 0.348 0.353 0.556
Mg 0.839 0.491 0.498
Mg 0.342 0.996 0.501
Mg 0.644 0.361 0.764
Mg 0.144 0.129 0.765
Mg 0.046 0.639 0.242
Mg 0.540 0.869 0.239
Sn 0.599 0.393 0.191
Sn 0.057 0.157 0.240
Sn 0.122 0.646 0.769
Sn 0.620 0.846 0.769
Sn 0.565 0.624 0.988
Sn 0.067 0.869 0.994
Sn 0.599 0.125 0.017
Sn 0.103 0.370 0.011
O 0.766 0.770 0.911
O 0.264 0.721 0.912
O 0.373 0.259 0.100
O 0.863 0.252 0.102
F 0.006 0.304 0.508
F 0.531 0.939 0.384
F 0.660 0.436 0.619
F 0.505 0.183 0.513
F 0.022 0.554 0.381
F 0.180 0.804 0.494
F 0.329 0.284 0.701
F 0.831 0.206 0.701
F 0.615 0.290 0.903
F 0.113 0.196 0.905
F 0.503 0.774 0.106
F 0.253 0.972 0.197
F 0.946 0.963 0.792
F 0.680 0.953 0.568
F 0.844 0.780 0.304
F 0.355 0.708 0.304
F 0.004 0.033 0.437
F 0.500 0.453 0.435
F 0.158 0.053 0.620
F 0.679 0.683 0.496
F 0.640 0.239 0.297
F 0.992 0.708 0.104
F 0.178 0.535 0.566
F 0.447 0.528 0.792
F 0.175 0.469 0.194
F 0.769 0.010 0.193
F 0.944 0.462 0.804
F 0.444 0.029 0.806
Mg has 5 or 6 F at 1.91–2.07 Å; Sn has 3 or 4 O/F at 2.04–2.55 Å.

The relaxation of S3 on the coarser k-mesh, printed by the script:
step   energy/eV  volume/Å³  force/(eV/Å)  pressure/GPa  cycles
   1  -490.54816    689.443        0.4576         0.266      13
   2  -490.54477    675.743        0.4598         1.204      12
   3  -490.59906    682.073        0.0673         0.084      14
   4  -490.60245    682.481        0.0271        -0.042      14

VASP's OSZICAR for S3, on the final 4×3×2 k-mesh:
       N       E                     dE             d eps       ncg     rms          rms(c)
DAV:   1    -0.490744549348E+03   -0.49074E+03   -0.87058E+00 12430   0.267E+01    0.336E+00
DAV:   2    -0.490577061026E+03    0.16749E+00   -0.10820E+00 13000   0.127E+01    0.130E+00
DAV:   3    -0.490593936723E+03   -0.16876E-01   -0.29862E-01 12930   0.374E+00    0.102E+00
DAV:   4    -0.490597549894E+03   -0.36132E-02   -0.24009E-02 12800   0.158E+00    0.827E-01
DAV:   5    -0.490602572705E+03   -0.50228E-02   -0.28645E-02 12500   0.130E+00    0.225E-01
DAV:   6    -0.490601898925E+03    0.67378E-03   -0.55761E-03 13000   0.970E-01    0.745E-02
DAV:   7    -0.490601773660E+03    0.12526E-03   -0.83797E-04 12670   0.252E-01    0.427E-02
DAV:   8    -0.490601720012E+03    0.53649E-04   -0.67165E-05  7700   0.934E-02    0.261E-02
DAV:   9    -0.490601343238E+03    0.37677E-03   -0.28727E-04  8280   0.107E-01    0.784E-03
DAV:  10    -0.490601360206E+03   -0.16968E-04   -0.23005E-05  5640   0.774E-02    0.553E-03
DAV:  11    -0.490601363831E+03   -0.36250E-05   -0.96439E-06  5180   0.428E-02
   1 F= -.49060136E+03 E0= -.49060136E+03  d E =-.126386E-13

S4, as DFT relaxed it:
P21; a 5.495, b 9.908, c 12.959, α 90.0, β 98.4, γ 90.0
Mg 2a 0.782 0.368 0.939
Mg 2a 0.285 0.136 0.945
Mg 2a 0.274 0.437 0.007
Mg 2a 0.482 0.631 0.260
Mg 2a 0.979 0.868 0.262
Sn 2a 0.529 0.647 0.731
Sn 2a 0.029 0.851 0.731
Sn 2a 0.492 0.368 0.491
Sn 2a 0.992 0.130 0.491
O 2a 0.661 0.216 0.410
O 2a 0.160 0.283 0.410
F 2a 0.789 0.513 0.686
F 2a 0.544 0.039 0.881
F 2a 0.484 0.784 0.001
F 2a 0.051 0.460 0.877
F 2a 0.740 0.278 0.804
F 2a 0.759 0.721 0.195
F 2a 0.561 0.715 0.396
F 2a 0.061 0.783 0.396
F 2a 0.792 0.018 0.709
F 2a 0.450 0.021 0.065
F 2a 0.044 0.991 0.939
F 2a 0.936 0.759 0.998
F 2a 0.714 0.486 0.314
F 2a 0.298 0.478 0.707
Mg has 6 F at 1.93–2.11 Å; Sn has 3 O/F at 2.08–2.15 Å.

The relaxation of S4 on the coarser k-mesh, printed by the script:
step   energy/eV  volume/Å³  force/(eV/Å)  pressure/GPa  cycles
   1   -490.4362    705.733        0.4556           0.3      11
   2  -490.43945    691.708        0.4568          1.18      12
   3  -490.48643    697.997        0.0376         0.031      14

VASP's OSZICAR for S4, on the final 4×3×2 k-mesh:
       N       E                     dE             d eps       ncg     rms          rms(c)
DAV:   1    -0.490556998131E+03   -0.49056E+03   -0.78493E+00 11055   0.296E+01    0.316E+00
DAV:   2    -0.490451456144E+03    0.10554E+00   -0.84332E-01 11475   0.112E+01    0.140E+00
DAV:   3    -0.490477115033E+03   -0.25659E-01   -0.27779E-01 11415   0.344E+00    0.113E+00
DAV:   4    -0.490482995278E+03   -0.58802E-02   -0.23061E-02 11430   0.979E-01    0.912E-01
DAV:   5    -0.490488200965E+03   -0.52057E-02   -0.29348E-02 10785   0.118E+00    0.255E-01
DAV:   6    -0.490487672137E+03    0.52883E-03   -0.45315E-03 11505   0.963E-01    0.612E-02
DAV:   7    -0.490487615114E+03    0.57023E-04   -0.10211E-03 11055   0.132E-01    0.543E-02
DAV:   8    -0.490487544144E+03    0.70970E-04   -0.15523E-04  8490   0.134E-01    0.237E-02
DAV:   9    -0.490487350175E+03    0.19397E-03   -0.10062E-04  7200   0.819E-02    0.969E-03
DAV:  10    -0.490487253758E+03    0.96417E-04   -0.62716E-05  6270   0.531E-02    0.654E-03
DAV:  11    -0.490487255140E+03   -0.13820E-05   -0.74078E-06  4500   0.332E-02
   1 F= -.49048726E+03 E0= -.49048726E+03  d E =-.640164E-16

S5, as DFT relaxed it:
P1; a 5.358, b 9.907, c 13.000, α 91.5, β 92.6, γ 90.4
Mg 0.518 0.365 0.444
Mg 0.020 0.148 0.459
Mg 0.025 0.866 0.557
Mg 0.523 0.651 0.552
Mg 0.019 0.513 0.492
Mg 0.522 0.007 0.504
Mg 0.274 0.648 0.759
Mg 0.773 0.875 0.763
Mg 0.784 0.335 0.234
Mg 0.249 0.134 0.244
Sn 0.274 0.603 0.200
Sn 0.729 0.862 0.240
Sn 0.797 0.368 0.765
Sn 0.303 0.153 0.778
Sn 0.393 0.391 0.985
Sn 0.879 0.142 0.992
Sn 0.308 0.878 0.013
Sn 0.801 0.647 0.001
O 0.211 0.215 0.926
O 0.704 0.307 0.911
O 0.632 0.800 0.086
O 0.128 0.715 0.080
F 0.856 0.699 0.505
F 0.361 0.820 0.509
F 0.221 0.572 0.614
F 0.726 0.951 0.623
F 0.815 0.439 0.376
F 0.314 0.066 0.388
F 0.579 0.720 0.696
F 0.079 0.801 0.698
F 0.377 0.726 0.892
F 0.876 0.802 0.894
F 0.067 0.243 0.137
F 0.538 0.049 0.192
F 0.973 0.042 0.794
F 0.201 0.049 0.573
F 0.950 0.200 0.318
F 0.453 0.294 0.302
F 0.850 0.969 0.443
F 0.348 0.546 0.432
F 0.678 0.198 0.501
F 0.183 0.321 0.497
F 0.082 0.729 0.295
F 0.587 0.293 0.109
F 0.698 0.471 0.562
F 0.473 0.481 0.784
F 0.922 0.500 0.184
F 0.041 0.976 0.200
F 0.988 0.548 0.807
F 0.487 0.974 0.814
Mg has 6 F at 1.91–2.21 Å; Sn has 3 or 4 O/F at 2.04–2.41 Å.

The relaxation of S5 on the coarser k-mesh, printed by the script:
step   energy/eV  volume/Å³  force/(eV/Å)  pressure/GPa  cycles
   1  -490.44944    699.051        0.4698          0.29      11
   2  -490.44894    685.152        0.4494         1.158      13
   3  -490.49754    690.498        0.1054          0.09      15
   4  -490.48595    691.437        0.3058        -0.191      13
   5  -490.50585    690.893        0.0406        -0.034      14
   6  -490.50953    690.642        0.0647        -0.061      14
   7  -490.50625    689.537        0.1672        -0.138      14
   8   -490.5144     690.18        0.0565        -0.069      15
   9  -490.49456    688.241        0.2929         0.041      12
  10  -490.51699    689.824        0.0412        -0.042      14
  11  -490.51886    689.147        0.0324         0.014      12

VASP's OSZICAR for S5, on the final 5×3×2 k-mesh:
       N       E                     dE             d eps       ncg     rms          rms(c)
DAV:   1    -0.490577440330E+03   -0.49058E+03   -0.79110E+00 14715   0.286E+01    0.310E+00
DAV:   2    -0.490483387417E+03    0.94053E-01   -0.83192E-01 15345   0.107E+01    0.142E+00
DAV:   3    -0.490508453459E+03   -0.25066E-01   -0.26501E-01 15240   0.356E+00    0.111E+00
DAV:   4    -0.490514249295E+03   -0.57958E-02   -0.23180E-02 15360   0.105E+00    0.865E-01
DAV:   5    -0.490518129388E+03   -0.38801E-02   -0.26860E-02 14475   0.109E+00    0.219E-01
DAV:   6    -0.490517943937E+03    0.18545E-03   -0.38776E-03 15195   0.853E-01    0.583E-02
DAV:   7    -0.490517802269E+03    0.14167E-03   -0.83000E-04 14775   0.135E-01    0.450E-02
DAV:   8    -0.490517684119E+03    0.11815E-03   -0.12154E-04  9555   0.134E-01    0.191E-02
DAV:   9    -0.490517474806E+03    0.20931E-03   -0.81364E-05  8775   0.818E-02    0.589E-03
DAV:  10    -0.490517415105E+03    0.59701E-04   -0.34398E-05  7140   0.504E-02    0.661E-03
DAV:  11    -0.490517427404E+03   -0.12299E-04   -0.91236E-06  6000   0.438E-02
   1 F= -.49051743E+03 E0= -.49051743E+03  d E =-.166136E-24

S6, as DFT relaxed it:
Pc; a 12.783, b 9.874, c 5.369, α 90.0, β 91.5, γ 90.0
Mg 2a 0.942 0.889 0.506
Mg 2a 0.046 0.393 0.005
Mg 2a 0.987 0.748 0.006
Mg 2a 0.253 0.618 0.215
Mg 2a 0.725 0.911 0.758
Sn 2a 0.705 0.621 0.267
Sn 2a 0.263 0.902 0.709
Sn 2a 0.482 0.871 0.183
Sn 2a 0.502 0.379 0.223
O 2a 0.413 0.044 0.356
O 2a 0.592 0.501 0.476
F 2a 0.002 0.562 0.844
F 2a 0.868 0.182 0.312
F 2a 0.110 0.695 0.207
F 2a 0.988 0.061 0.666
F 2a 0.193 0.540 0.528
F 2a 0.277 0.272 0.416
F 2a 0.627 0.026 0.543
F 2a 0.799 0.942 0.432
F 2a 0.058 0.789 0.683
F 2a 0.927 0.291 0.835
F 2a 0.395 0.556 0.225
F 2a 0.795 0.473 0.073
F 2a 0.305 0.221 0.908
F 2a 0.658 0.744 0.717
Mg has 6 F at 1.87–2.10 Å; Sn has 3 or 4 O/F at 2.05–2.42 Å.

The relaxation of S6 on the coarser k-mesh, printed by the script:
step   energy/eV  volume/Å³  force/(eV/Å)  pressure/GPa  cycles
   1  -490.56242    683.763        0.4521         0.302      13
   2  -490.55352    670.178        0.4602         1.394      13
   3   -490.6098    678.259        0.0512         0.033      14
   4  -490.61037    677.465        0.0297          0.06      14

VASP's OSZICAR for S6, on the final 4×3×2 k-mesh:
       N       E                     dE             d eps       ncg     rms          rms(c)
DAV:   1    -0.490680407501E+03   -0.49068E+03   -0.77981E+00 10965   0.281E+01    0.309E+00
DAV:   2    -0.490578248680E+03    0.10216E+00   -0.84187E-01 11460   0.110E+01    0.141E+00
DAV:   3    -0.490601882310E+03   -0.23634E-01   -0.25374E-01 11520   0.338E+00    0.111E+00
DAV:   4    -0.490608741618E+03   -0.68593E-02   -0.24023E-02 11520   0.104E+00    0.809E-01
DAV:   5    -0.490611498851E+03   -0.27572E-02   -0.24714E-02 10830   0.110E+00    0.180E-01
DAV:   6    -0.490611565052E+03   -0.66201E-04   -0.32317E-03 11370   0.761E-01    0.580E-02
DAV:   7    -0.490611359198E+03    0.20585E-03   -0.75211E-04 10785   0.133E-01    0.405E-02
DAV:   8    -0.490611241005E+03    0.11819E-03   -0.10189E-04  7275   0.113E-01    0.173E-02
DAV:   9    -0.490611024684E+03    0.21632E-03   -0.68152E-05  6660   0.746E-02    0.458E-03
DAV:  10    -0.490610950594E+03    0.74090E-04   -0.20965E-05  4860   0.453E-02    0.526E-03
DAV:  11    -0.490610975580E+03   -0.24986E-04   -0.12808E-05  4620   0.421E-02    0.185E-03
DAV:  12    -0.490610973934E+03    0.16463E-05   -0.66465E-06  4500   0.338E-02
   1 F= -.49061097E+03 E0= -.49061097E+03  d E =-.263441E-32

S11, as DFT relaxed it:
Pc; a 12.808, b 9.838, c 5.394, α 90.0, β 91.8, γ 90.0
Mg 2a 0.546 0.893 0.475
Mg 2a 0.441 0.390 0.976
Mg 2a 0.485 0.755 0.976
Mg 2a 0.224 0.589 0.729
Mg 2a 0.754 0.884 0.209
Sn 2a 0.760 0.604 0.731
Sn 2a 0.204 0.880 0.261
Sn 2a 0.003 0.879 0.762
Sn 2a 0.983 0.375 0.835
O 2a 0.093 0.001 0.519
O 2a 0.912 0.540 0.648
F 2a 0.487 0.562 0.136
F 2a 0.609 0.191 0.675
F 2a 0.369 0.682 0.778
F 2a 0.501 0.061 0.310
F 2a 0.299 0.555 0.408
F 2a 0.119 0.492 0.496
F 2a 0.895 0.057 0.768
F 2a 0.791 0.215 0.410
F 2a 0.426 0.791 0.307
F 2a 0.692 0.041 0.017
F 2a 0.558 0.289 0.152
F 2a 0.297 0.017 0.488
F 2a 0.786 0.712 0.401
F 2a 0.162 0.760 0.752
Mg has 6 F at 1.87–2.14 Å; Sn has 3 or 4 O/F at 2.07–2.35 Å.

The relaxation of S11 on the coarser k-mesh, printed by the script:
step   energy/eV  volume/Å³  force/(eV/Å)  pressure/GPa  cycles
   1  -490.48264    684.844        0.4423         0.291      14
   2  -490.46957    671.236        0.4784         1.374      13
   3  -490.53028    678.908        0.0683         0.076      14
   4    -490.533    679.305        0.0499        -0.044      15
   5  -490.53299    679.345        0.0366        -0.097      15

VASP's OSZICAR for S11, on the final 4×3×2 k-mesh:
       N       E                     dE             d eps       ncg     rms          rms(c)
DAV:   1    -0.490517451160E+03   -0.49052E+03   -0.75895E+00 10665   0.256E+01    0.255E+00
DAV:   2    -0.490498051667E+03    0.19399E-01   -0.75462E-01 11490   0.879E+00    0.137E+00
DAV:   3    -0.490522733467E+03   -0.24682E-01   -0.21642E-01 11475   0.312E+00    0.998E-01
DAV:   4    -0.490528512744E+03   -0.57793E-02   -0.21580E-02 11520   0.107E+00    0.697E-01
DAV:   5    -0.490529986241E+03   -0.14735E-02   -0.22023E-02 10905   0.878E-01    0.140E-01
DAV:   6    -0.490530471720E+03   -0.48548E-03   -0.25122E-03 11325   0.573E-01    0.656E-02
DAV:   7    -0.490530151822E+03    0.31990E-03   -0.61737E-04 10275   0.136E-01    0.295E-02
DAV:   8    -0.490530058487E+03    0.93335E-04   -0.74547E-05  6615   0.905E-02    0.140E-02
DAV:   9    -0.490529882580E+03    0.17591E-03   -0.55944E-05  6405   0.671E-02    0.461E-03
DAV:  10    -0.490529824823E+03    0.57757E-04   -0.20469E-05  4890   0.485E-02    0.529E-03
DAV:  11    -0.490529850975E+03   -0.26152E-04   -0.14980E-05  4770   0.432E-02    0.220E-03
DAV:  12    -0.490529852818E+03   -0.18438E-05   -0.67403E-06  4500   0.325E-02
   1 F= -.49052985E+03 E0= -.49052985E+03  d E =-.230735E-15

S12, as DFT relaxed it:
Pc; a 13.034, b 9.879, c 5.311, α 90.0, β 93.1, γ 90.0
Mg 2a 0.053 0.891 0.284
Mg 2a 0.938 0.391 0.773
Mg 2a 0.998 0.749 0.780
Mg 2a 0.743 0.617 0.741
Mg 2a 0.259 0.885 0.033
Sn 2a 0.270 0.605 0.558
Sn 2a 0.734 0.891 0.273
Sn 2a 0.514 0.880 0.792
Sn 2a 0.499 0.383 0.706
O 2a 0.595 0.042 0.622
O 2a 0.421 0.547 0.519
F 2a 0.294 0.718 0.231
F 2a 0.117 0.193 0.487
F 2a 0.876 0.687 0.585
F 2a 0.993 0.440 0.435
F 2a 0.195 0.960 0.335
F 2a 0.805 0.449 0.597
F 2a 0.612 0.538 0.819
F 2a 0.395 0.965 0.043
F 2a 0.298 0.211 0.232
F 2a 0.680 0.287 0.943
F 2a 0.934 0.209 0.603
F 2a 0.060 0.709 0.454
F 2a 0.004 0.939 0.620
F 2a 0.726 0.785 0.926
Mg has 6 F at 1.93–2.12 Å; Sn has 3 O/F at 2.05–2.26 Å.

The relaxation of S12 on the coarser k-mesh, printed by the script:
step   energy/eV  volume/Å³  force/(eV/Å)  pressure/GPa  cycles
   1  -490.47861    689.733        0.4775         0.279      11
   2  -490.47708     676.03        0.4741         1.237      13
   3  -490.53003    682.807        0.0435         0.026      14
   4  -490.53078    682.788        0.0149        -0.019      13

VASP's OSZICAR for S12, on the final 5×3×2 k-mesh:
       N       E                     dE             d eps       ncg     rms          rms(c)
DAV:   1    -0.490559848755E+03   -0.49056E+03   -0.76268E+00 10965   0.280E+01    0.292E+00
DAV:   2    -0.490496595106E+03    0.63254E-01   -0.78216E-01 11430   0.101E+01    0.138E+00
DAV:   3    -0.490521677629E+03   -0.25083E-01   -0.24953E-01 11400   0.338E+00    0.108E+00
DAV:   4    -0.490527045872E+03   -0.53682E-02   -0.21453E-02 11520   0.930E-01    0.873E-01
DAV:   5    -0.490530865956E+03   -0.38201E-02   -0.27199E-02 10665   0.104E+00    0.227E-01
DAV:   6    -0.490530633209E+03    0.23275E-03   -0.41042E-03 11340   0.895E-01    0.610E-02
DAV:   7    -0.490530494336E+03    0.13887E-03   -0.90309E-04 11310   0.133E-01    0.471E-02
DAV:   8    -0.490530384073E+03    0.11026E-03   -0.12300E-04  7620   0.124E-01    0.199E-02
DAV:   9    -0.490530159774E+03    0.22430E-03   -0.99902E-05  7260   0.745E-02    0.780E-03
DAV:  10    -0.490530096121E+03    0.63652E-04   -0.12137E-05  4560   0.445E-02    0.677E-03
DAV:  11    -0.490530119568E+03   -0.23447E-04   -0.15248E-05  4860   0.380E-02    0.273E-03
DAV:  12    -0.490530122412E+03   -0.28438E-05   -0.66076E-06  4500   0.354E-02
   1 F= -.49053012E+03 E0= -.49053012E+03  d E =-.405375E-27

S26, as DFT relaxed it:
P1; a 5.323, b 9.883, c 12.795, α 90.6, β 95.6, γ 90.5
Mg 0.193 0.363 0.439
Mg 0.702 0.146 0.446
Mg 0.719 0.864 0.557
Mg 0.216 0.649 0.550
Mg 0.706 0.506 0.494
Mg 0.212 0.003 0.499
Mg 0.991 0.641 0.762
Mg 0.492 0.870 0.766
Mg 0.634 0.347 0.236
Mg 0.153 0.140 0.241
Sn 0.149 0.622 0.199
Sn 0.649 0.855 0.234
Sn 0.510 0.362 0.769
Sn 0.019 0.150 0.774
Sn 0.141 0.382 0.995
Sn 0.637 0.134 0.995
Sn 0.115 0.878 0.018
Sn 0.613 0.632 0.013
O 0.448 0.303 0.921
O 0.959 0.209 0.928
O 0.384 0.751 0.105
O 0.886 0.752 0.106
F 0.549 0.695 0.504
F 0.046 0.818 0.508
F 0.925 0.567 0.616
F 0.429 0.945 0.621
F 0.495 0.434 0.371
F 0.009 0.071 0.377
F 0.290 0.714 0.699
F 0.790 0.798 0.702
F 0.579 0.807 0.907
F 0.080 0.706 0.905
F 0.304 0.275 0.141
F 0.358 0.999 0.185
F 0.688 0.042 0.794
F 0.897 0.047 0.567
F 0.999 0.307 0.304
F 0.514 0.191 0.313
F 0.531 0.965 0.437
F 0.022 0.546 0.429
F 0.364 0.196 0.500
F 0.864 0.317 0.498
F 0.215 0.779 0.303
F 0.786 0.282 0.112
F 0.388 0.467 0.560
F 0.181 0.470 0.791
F 0.644 0.531 0.192
F 0.869 0.032 0.175
F 0.691 0.548 0.801
F 0.196 0.966 0.806
Mg has 6 F at 1.90–2.14 Å; Sn has 3 or 4 O/F at 2.04–2.39 Å.

The relaxation of S26 on the coarser k-mesh, printed by the script:
step   energy/eV  volume/Å³  force/(eV/Å)  pressure/GPa  cycles
   1  -490.35489    675.195        0.4423         0.284      13
   2   -490.3382     661.78        0.4835         1.393      12
   3  -490.39583    669.822        0.0715         0.102      14
   4  -490.39749    670.299        0.0579        -0.087      15
   5  -490.39815    670.057        0.0547        -0.027      13
   6  -490.39881    669.576        0.0521         0.429      12
   7  -490.39714    669.753        0.0531         0.003      19
   8  -490.39939     669.82        0.0335        -0.002      16

VASP's OSZICAR for S26, on the final 5×3×2 k-mesh:
       N       E                     dE             d eps       ncg     rms          rms(c)
DAV:   1    -0.490540505930E+03   -0.49054E+03   -0.87681E+00 14270   0.259E+01    0.336E+00
DAV:   2    -0.490372108295E+03    0.16840E+00   -0.10991E+00 14720   0.123E+01    0.129E+00
DAV:   3    -0.490389654408E+03   -0.17546E-01   -0.29607E-01 14990   0.369E+00    0.103E+00
DAV:   4    -0.490393341317E+03   -0.36869E-02   -0.23546E-02 14660   0.163E+00    0.811E-01
DAV:   5    -0.490398504530E+03   -0.51632E-02   -0.29517E-02 14170   0.114E+00    0.220E-01
DAV:   6    -0.490397812094E+03    0.69244E-03   -0.57708E-03 14950   0.928E-01    0.695E-02
DAV:   7    -0.490397645149E+03    0.16694E-03   -0.93026E-04 14410   0.253E-01    0.383E-02
DAV:   8    -0.490397590166E+03    0.54984E-04   -0.82777E-05  9320   0.974E-02    0.240E-02
DAV:   9    -0.490397194840E+03    0.39533E-03   -0.28192E-04  9910   0.108E-01    0.771E-03
DAV:  10    -0.490397217255E+03   -0.22415E-04   -0.20306E-05  6380   0.767E-02    0.594E-03
DAV:  11    -0.490397216544E+03    0.71114E-06   -0.88785E-06  5920   0.457E-02
   1 F= -.49039722E+03 E0= -.49039722E+03  d E =-.275488E-26

S36, as DFT relaxed it:
P21/c; a 12.686, b 9.847, c 5.389, α 90.0, β 91.3, γ 90.0
Mg 4e 0.454 0.643 0.499
Mg 2d 0.500 0.500 0.000
Mg 4e 0.767 0.333 0.256
Sn 4e 0.219 0.376 0.270
Sn 4e 0.984 0.621 0.273
O 4e 0.905 0.741 0.540
F 4e 0.502 0.313 0.843
F 4e 0.376 0.930 0.305
F 4e 0.691 0.313 0.582
F 4e 0.864 0.225 0.483
F 4e 0.565 0.540 0.675
F 4e 0.301 0.218 0.077
F 4e 0.167 0.492 0.709
Mg has 6 F at 1.91–2.08 Å; Sn has 3 or 4 O/F at 2.09–2.63 Å.

The relaxation of S36 on the coarser k-mesh, printed by the script:
step   energy/eV  volume/Å³  force/(eV/Å)  pressure/GPa  cycles
   1   -490.2835     680.09        0.3443         0.259      12
   2  -490.28775    666.578        0.3459         1.297      12
   3  -490.33457    672.247        0.0812          0.06      13
   4  -490.32089    675.926        0.1525        -0.393      12
   5  -490.33972    673.054        0.0141          0.01      12

VASP's OSZICAR for S36, on the final 4×3×2 k-mesh:
       N       E                     dE             d eps       ncg     rms          rms(c)
DAV:   1    -0.490459892647E+03   -0.49046E+03   -0.79825E+00 10830   0.270E+01    0.336E+00
DAV:   2    -0.490305085288E+03    0.15481E+00   -0.92798E-01 11310   0.118E+01    0.136E+00
DAV:   3    -0.490330011145E+03   -0.24926E-01   -0.28732E-01 11520   0.326E+00    0.112E+00
DAV:   4    -0.490336419121E+03   -0.64080E-02   -0.22084E-02 11490   0.894E-01    0.886E-01
DAV:   5    -0.490340998744E+03   -0.45796E-02   -0.30688E-02 10800   0.114E+00    0.215E-01
DAV:   6    -0.490340823659E+03    0.17509E-03   -0.39503E-03 11490   0.805E-01    0.577E-02
DAV:   7    -0.490340627020E+03    0.19664E-03   -0.10100E-03 10785   0.151E-01    0.382E-02
DAV:   8    -0.490340626180E+03    0.84043E-06   -0.74635E-05  7035   0.914E-02
   1 F= -.49034063E+03 E0= -.49034063E+03  d E =-.140965E-30

S79, as DFT relaxed it:
P1; a 5.512, b 10.023, c 12.559, α 90.6, β 99.2, γ 90.1
Mg 0.573 0.382 0.459
Mg 0.056 0.141 0.447
Mg 0.987 0.877 0.553
Mg 0.510 0.648 0.561
Mg 0.043 0.612 0.446
Mg 0.532 0.115 0.555
Mg 0.209 0.640 0.744
Mg 0.722 0.882 0.762
Mg 0.789 0.362 0.245
Mg 0.308 0.150 0.251
Sn 0.335 0.626 0.207
Sn 0.801 0.880 0.225
Sn 0.675 0.401 0.791
Sn 0.188 0.159 0.766
Sn 0.228 0.367 0.996
Sn 0.729 0.131 0.988
Sn 0.285 0.862 0.003
Sn 0.788 0.631 0.010
O 0.397 0.219 0.915
O 0.897 0.285 0.909
O 0.586 0.753 0.100
O 0.094 0.735 0.094
F 0.789 0.716 0.503
F 0.360 0.072 0.396
F 0.196 0.565 0.600
F 0.251 0.775 0.505
F 0.845 0.459 0.388
F 0.780 0.222 0.498
F 0.523 0.722 0.707
F 0.008 0.793 0.700
F 0.299 0.693 0.893
F 0.797 0.802 0.904
F 0.152 0.226 0.114
F 0.532 0.785 0.302
F 0.955 0.019 0.824
F 0.209 0.037 0.578
F 0.004 0.219 0.303
F 0.503 0.303 0.308
F 0.874 0.976 0.422
F 0.369 0.541 0.426
F 0.712 0.961 0.614
F 0.314 0.274 0.508
F 0.030 0.698 0.305
F 0.645 0.271 0.115
F 0.680 0.479 0.593
F 0.632 0.217 0.695
F 0.909 0.500 0.168
F 0.445 0.006 0.184
F 0.032 0.486 0.786
F 0.442 0.991 0.788
Mg has 5 or 6 F at 1.87–2.11 Å; Sn has 3 or 4 O/F at 2.09–2.43 Å.

The relaxation of S79 on the coarser k-mesh, printed by the script:
step   energy/eV  volume/Å³  force/(eV/Å)  pressure/GPa  cycles
   1  -489.99767    695.622        0.3748          0.28      14
   2  -490.00742      681.8        0.3971         1.178      12
   3  -490.05653    686.222        0.0889         0.112      13
   4  -490.05762    686.953        0.0712        -0.139      15
   5  -490.06267    686.059        0.0548        -0.021      13
   6  -490.06344    685.898        0.0433        -0.057      13
   7  -490.06349     684.85        0.0254         0.039      13

VASP's OSZICAR for S79, on the final 4×3×2 k-mesh:
       N       E                     dE             d eps       ncg     rms          rms(c)
DAV:   1    -0.490135736054E+03   -0.49014E+03   -0.78999E+00 12675   0.276E+01    0.309E+00
DAV:   2    -0.490030198451E+03    0.10554E+00   -0.88454E-01 13365   0.111E+01    0.139E+00
DAV:   3    -0.490054447281E+03   -0.24249E-01   -0.26964E-01 13290   0.352E+00    0.109E+00
DAV:   4    -0.490060416266E+03   -0.59690E-02   -0.23328E-02 13425   0.109E+00    0.827E-01
DAV:   5    -0.490063706472E+03   -0.32902E-02   -0.28279E-02 12705   0.116E+00    0.197E-01
DAV:   6    -0.490063872224E+03   -0.16575E-03   -0.39304E-03 13305   0.773E-01    0.567E-02
DAV:   7    -0.490063731963E+03    0.14026E-03   -0.73333E-04 12795   0.133E-01    0.408E-02
DAV:   8    -0.490063599179E+03    0.13278E-03   -0.11739E-04  8445   0.123E-01    0.220E-02
DAV:   9    -0.490063323091E+03    0.27609E-03   -0.10925E-04  8430   0.843E-02    0.510E-03
DAV:  10    -0.490063251582E+03    0.71510E-04   -0.19793E-05  5550   0.420E-02    0.532E-03
DAV:  11    -0.490063289429E+03   -0.37847E-04   -0.94805E-06  5250   0.490E-02    0.193E-03
DAV:  12    -0.490063289248E+03    0.18014E-06   -0.85148E-06  5250   0.302E-02
   1 F= -.49006329E+03 E0= -.49006329E+03  d E =-.451615E-20

S93, as DFT relaxed it:
P1; a 5.334, b 9.830, c 13.244, α 87.3, β 86.8, γ 87.5
Mg 0.458 0.337 0.429
Mg 0.986 0.135 0.448
Mg 0.994 0.846 0.553
Mg 0.511 0.632 0.474
Mg 0.017 0.487 0.535
Mg 0.487 0.993 0.500
Mg 0.215 0.744 0.813
Mg 0.717 0.879 0.762
Mg 0.773 0.295 0.187
Mg 0.283 0.148 0.238
Sn 0.282 0.603 0.223
Sn 0.774 0.856 0.241
Sn 0.726 0.467 0.804
Sn 0.226 0.168 0.767
Sn 0.233 0.371 0.971
Sn 0.750 0.130 0.959
Sn 0.274 0.884 0.046
Sn 0.781 0.633 0.038
O 0.411 0.200 0.904
O 0.960 0.291 0.869
O 0.515 0.747 0.131
O 0.006 0.755 0.119
F 0.842 0.675 0.527
F 0.317 0.074 0.381
F 0.318 0.551 0.588
F 0.342 0.810 0.493
F 0.578 0.673 0.328
F 0.638 0.181 0.493
F 0.555 0.705 0.754
F 0.041 0.806 0.694
F 0.332 0.707 0.947
F 0.890 0.813 0.884
F 0.116 0.248 0.122
F 0.609 0.123 0.171
F 0.860 0.058 0.787
F 0.146 0.030 0.561
F 0.957 0.219 0.309
F 0.470 0.307 0.287
F 0.833 0.953 0.438
F 0.256 0.511 0.411
F 0.664 0.931 0.619
F 0.142 0.292 0.499
F 0.078 0.741 0.316
F 0.664 0.320 0.045
F 0.717 0.454 0.459
F 0.867 0.416 0.661
F 0.796 0.492 0.179
F 0.167 0.978 0.200
F 0.067 0.562 0.808
F 0.370 0.941 0.808
Mg has 5 or 6 F at 1.90–2.13 Å; Sn has 3 to 5 O/F at 2.07–2.48 Å.

The relaxation of S93 on the coarser k-mesh, printed by the script:
step   energy/eV  volume/Å³  force/(eV/Å)  pressure/GPa  cycles
   1  -489.92654    699.117        0.3693         0.235      13
   2  -489.93288    685.219        0.3612         1.164      13
   3   -489.9727    690.859        0.0538          0.03      13
   4  -489.96517    692.659        0.1051        -0.153      14
   5  -489.97641    691.969        0.0259        -0.049      15

VASP's OSZICAR for S93, on the final 5×3×2 k-mesh:
       N       E                     dE             d eps       ncg     rms          rms(c)
DAV:   1    -0.490085787061E+03   -0.49009E+03   -0.79757E+00 14685   0.282E+01    0.329E+00
DAV:   2    -0.489935991958E+03    0.14980E+00   -0.93214E-01 15360   0.120E+01    0.135E+00
DAV:   3    -0.489962687018E+03   -0.26695E-01   -0.29035E-01 15345   0.343E+00    0.110E+00
DAV:   4    -0.489969927931E+03   -0.72409E-02   -0.24875E-02 15360   0.105E+00    0.823E-01
DAV:   5    -0.489973907373E+03   -0.39794E-02   -0.29816E-02 14595   0.136E+00    0.202E-01
DAV:   6    -0.489973718887E+03    0.18849E-03   -0.38945E-03 15165   0.831E-01    0.569E-02
DAV:   7    -0.489973555861E+03    0.16303E-03   -0.89348E-04 14685   0.135E-01    0.450E-02
DAV:   8    -0.489973449918E+03    0.10594E-03   -0.11272E-04  9690   0.119E-01    0.219E-02
DAV:   9    -0.489973139533E+03    0.31039E-03   -0.11743E-04  9390   0.859E-02    0.474E-03
DAV:  10    -0.489973074539E+03    0.64994E-04   -0.28271E-05  6900   0.461E-02    0.540E-03
DAV:  11    -0.489973102077E+03   -0.27537E-04   -0.99227E-06  6000   0.460E-02    0.248E-03
DAV:  12    -0.489973100909E+03    0.11672E-05   -0.81366E-06  6000   0.364E-02
   1 F= -.48997310E+03 E0= -.48997310E+03  d E =-.231976E-24

S135, as DFT relaxed it:
P1; a 4.985, b 5.400, c 12.793, α 91.8, β 90.6, γ 90.8
Mg 0.769 0.737 0.331
Mg 0.286 0.776 0.957
Mg 0.884 0.243 0.519
Mg 0.788 0.679 0.078
Mg 0.783 0.246 0.953
Sn 0.290 0.269 0.720
Sn 0.809 0.765 0.714
Sn 0.314 0.214 0.202
Sn 0.273 0.746 0.522
O 0.043 0.505 0.623
O 0.057 0.999 0.624
F 0.985 0.972 0.423
F 0.074 0.485 0.006
F 0.547 0.017 0.308
F 0.964 0.731 0.208
F 0.511 0.234 0.543
F 0.653 0.332 0.106
F 0.464 0.068 0.911
F 0.131 0.718 0.816
F 0.453 0.844 0.099
F 0.962 0.955 0.005
F 0.487 0.506 0.302
F 0.959 0.503 0.421
F 0.927 0.212 0.811
F 0.607 0.574 0.936
Mg has 5 or 6 O/F at 1.86–2.10 Å; Sn has 3 or 4 O/F at 2.08–2.47 Å.

The relaxation of S135 on the coarser k-mesh, printed by the script:
step   energy/eV  volume/Å³  force/(eV/Å)  pressure/GPa  cycles
   1  -244.96849    349.783        0.3885         0.284      14
   2  -244.97918    342.828        0.4091          1.06      13
   3  -245.00041     343.76        0.0508         0.049      13
   4   -245.0009    344.144        0.0259        -0.045      15

VASP's OSZICAR for S135, on the final 5×4×2 k-mesh:
       N       E                     dE             d eps       ncg     rms          rms(c)
DAV:   1    -0.244942864554E+03   -0.24494E+03   -0.42506E+00 10000   0.270E+01    0.157E+00
DAV:   2    -0.244985718521E+03   -0.42854E-01   -0.53401E-01 10360   0.789E+00    0.115E+00
DAV:   3    -0.244999883043E+03   -0.14165E-01   -0.10259E-01 10384   0.349E+00    0.619E-01
DAV:   4    -0.245002260411E+03   -0.23774E-02   -0.18481E-02 10384   0.147E+00    0.320E-01
DAV:   5    -0.245001596715E+03    0.66370E-03   -0.57934E-03 10208   0.760E-01    0.749E-02
DAV:   6    -0.245001793072E+03   -0.19636E-03   -0.10686E-03 10328   0.356E-01    0.454E-02
DAV:   7    -0.245001512098E+03    0.28097E-03   -0.27850E-04  7368   0.279E-01    0.193E-02
DAV:   8    -0.245001429211E+03    0.82887E-04   -0.26151E-04  8048   0.170E-01    0.175E-02
DAV:   9    -0.245001433216E+03   -0.40046E-05   -0.65539E-05  7272   0.104E-01
   1 F= -.24500143E+03 E0= -.24500143E+03  d E =-.557273E-13
